# Phonons of KRbV2Cl6 in DFT: KRbTlV3Cl9

Calculated with VASP (r²SCAN+rVV10) and phonopy.

## The displacements

| Run | Atom | Displacement (Å) | Energy above the undisplaced cell (meV) | Restoring force over displacement (eV/Å²) | Electronic steps |
| --- | --- | --- | --- | --- | --- |
| 1 | Cl 1 | −0.0007 0.0102 0.0172 | 1.21 | 5.961 | 32 |
| 2 | Cl 1 | −0.0175 0.0097 −0.0000 | 0.74 | 4.059 | 30 |
| 3 | Cl 9 | −0.0007 0.0102 0.0172 | 1.08 | 5.515 | 34 |
| 4 | Cl 9 | −0.0175 0.0097 −0.0000 | 0.72 | 3.769 | 33 |
| 5 | Cl 17 | −0.0007 0.0102 0.0172 | 1.13 | 5.675 | 33 |
| 6 | Cl 17 | 0.0007 0.0102 −0.0172 | 0.44 | 2.074 | 30 |
| 7 | Cl 17 | −0.0175 0.0097 −0.0000 | 0.96 | 4.477 | 30 |
| 8 | Cl 33 | −0.0007 0.0102 0.0172 | 0.41 | 2.020 | 29 |
| 9 | Cl 33 | 0.0007 0.0102 −0.0172 | 1.14 | 5.644 | 30 |
| 10 | Cl 33 | −0.0175 0.0097 −0.0000 | 0.88 | 4.273 | 31 |
| 11 | K 49 | −0.0007 0.0102 0.0172 | 0.22 | 1.362 | 30 |
| 12 | K 49 | −0.0175 0.0097 −0.0000 | 0.21 | 1.215 | 34 |
| 13 | V 57 | −0.0007 0.0102 0.0172 | 1.65 | 8.300 | 30 |
| 14 | V 57 | −0.0175 0.0097 −0.0000 | 2.29 | 11.641 | 32 |
| 15 | V 61 | −0.0007 0.0102 0.0172 | 1.67 | 8.348 | 31 |
| 16 | V 61 | −0.0175 0.0097 −0.0000 | 2.42 | 11.907 | 30 |
| 17 | Rb 73 | −0.0007 0.0102 0.0172 | 0.34 | 1.482 | 30 |
| 18 | Rb 73 | −0.0175 0.0097 −0.0000 | 0.20 | 1.005 | 30 |
| 19 | Cl 1 | 0.0007 −0.0102 −0.0172 | 1.12 | 5.645 | 31 |
| 20 | Cl 1 | 0.0175 −0.0097 0.0000 | 0.91 | 4.140 | 29 |
| 21 | Cl 9 | 0.0007 −0.0102 −0.0172 | 1.19 | 5.735 | 30 |
| 22 | Cl 9 | 0.0175 −0.0097 0.0000 | 0.81 | 3.824 | 30 |
| 23 | Cl 17 | 0.0007 −0.0102 −0.0172 | 1.19 | 5.907 | 33 |
| 24 | Cl 17 | −0.0007 −0.0102 0.0172 | 0.38 | 2.038 | 33 |
| 25 | Cl 17 | 0.0175 −0.0097 0.0000 | 0.89 | 4.819 | 31 |
| 26 | Cl 33 | 0.0007 −0.0102 −0.0172 | 0.40 | 2.099 | 29 |
| 27 | Cl 33 | −0.0007 −0.0102 0.0172 | 1.15 | 5.717 | 29 |
| 28 | Cl 33 | 0.0175 −0.0097 0.0000 | 0.88 | 4.509 | 30 |
| 29 | K 49 | 0.0007 −0.0102 −0.0172 | 0.28 | 1.156 | 32 |
| 30 | K 49 | 0.0175 −0.0097 0.0000 | 0.29 | 1.282 | 33 |
| 31 | V 57 | 0.0007 −0.0102 −0.0172 | 1.69 | 8.378 | 29 |
| 32 | V 57 | 0.0175 −0.0097 0.0000 | 2.39 | 11.753 | 29 |
| 33 | V 61 | 0.0007 −0.0102 −0.0172 | 1.66 | 8.343 | 31 |
| 34 | V 61 | 0.0175 −0.0097 0.0000 | 2.32 | 11.836 | 32 |
| 35 | Rb 73 | 0.0007 −0.0102 −0.0172 | 0.28 | 1.626 | 30 |
| 36 | Rb 73 | 0.0175 −0.0097 0.0000 | 0.25 | 1.150 | 31 |

## The run that the report quotes

```
DAV:  24    -0.879421849973E+03   -0.37509E-04   -0.41382E-04  3352   0.771E-02    0.160E-01
DAV:  25    -0.879421836103E+03    0.13870E-04   -0.25780E-04  3296   0.902E-02    0.101E-01
DAV:  26    -0.879421834798E+03    0.13059E-05   -0.17195E-04  3200   0.450E-02    0.987E-02
DAV:  27    -0.879421839819E+03   -0.50218E-05   -0.38485E-05  2096   0.289E-02    0.116E-01
DAV:  28    -0.879421834393E+03    0.54265E-05   -0.17514E-05  1856   0.215E-02    0.812E-02
DAV:  29    -0.879421821524E+03    0.12869E-04   -0.15711E-05  1816   0.223E-02    0.461E-02
DAV:  30    -0.879421822842E+03   -0.13180E-05   -0.71199E-06  1600   0.194E-02
   1 F= -.87942182E+03 E0= -.87942182E+03  d E =-.644004E-27  mag=    47.9984
```

```
  FREE ENERGIE OF THE ION-ELECTRON SYSTEM (eV)
  ---------------------------------------------------
  free  energy   TOTEN  =      -879.42182284 eV

  energy  without entropy=     -879.42182284  energy(sigma->0) =     -879.42182284
 POSITION                                       TOTAL-FORCE (eV/Angst)
 -----------------------------------------------------------------------------------
    -11.50766      8.62803      0.92607        -0.032646      0.005225     -0.029846
     -5.29385      8.63084      0.93136        -0.002608      0.000159     -0.005199
    -11.51055     15.53441      0.92678        -0.005997     -0.000175     -0.004557
     -5.29674     15.53723      0.93208        -0.003851     -0.000315     -0.003620
     -7.13956      5.17631     -0.94053         0.005666     -0.000102      0.000291
     -0.92575      5.17912     -0.93524         0.005509     -0.000156      0.003892
     -7.14245     12.08270     -0.93982         0.006008      0.000380      0.001556
     -0.92864     12.08551     -0.93452         0.005936      0.000984      0.003050
     -8.39862      8.62884      4.79404        -0.031451      0.007048     -0.021488
     -2.18481      8.63166      4.79933        -0.001063     -0.000490      0.003684
     -7.94374      8.63025     -6.88599        -0.003306     -0.000616      0.002340
     -1.72992      8.63306     -6.88070         0.001130      0.000867      0.001887
    -10.70638     12.08048      6.87224         0.000897     -0.000568     -0.002834
     -4.49256     12.08329      6.87754         0.003667      0.000178     -0.000838
    -10.25149     12.08188     -4.80779         0.001156      0.000311     -0.001198
     -4.03768     12.08469     -4.80249         0.004531     -0.000224     -0.000384
    -10.25165      6.84211     -1.88507         0.000853     -0.000076      0.002333
     -4.03784      6.84492     -1.87978         0.003900     -0.001316      0.001911
    -10.25454     13.74850     -1.88436         0.001932      0.000001      0.002128
     -4.04073     13.75131     -1.87906         0.004594     -0.001006      0.002488
     -8.39557      6.96223      1.87061        -0.042129      0.040521      0.016399
     -2.18176      6.96504      1.87590        -0.001481     -0.000973     -0.003250
     -8.39846     13.86861      1.87132        -0.003635      0.001684     -0.002320
     -2.18465     13.87143      1.87662         0.000923      0.001844     -0.002800
     -8.39710     10.29624      1.87112        -0.021980     -0.003811      0.002652
     -2.18328     10.29905      1.87641        -0.001432      0.000757     -0.003618
     -8.39999     17.20263      1.87183        -0.003357     -0.003034     -0.002847
     -2.18039      3.39267      1.87570         0.001009     -0.001147     -0.002381
    -10.25591     17.32087     -1.88415         0.001539      0.000679      0.001868
     -4.03631      3.51091     -1.88028         0.003987      0.000576      0.002728
    -10.25302     10.41448     -1.88487         0.001330     -0.000738      0.003262
     -4.03920     10.41729     -1.87957         0.004377      0.001445      0.002057
     -7.15103      6.85930     -3.83460         0.000232     -0.000669      0.001569
     -0.93721      6.86211     -3.82930         0.000864      0.000696      0.000786
     -7.15392     13.76569     -3.83389         0.000906     -0.001124      0.002532
     -1.39209      6.86071      7.85073         0.001263     -0.000461      0.001336
    -11.04421     13.85282     -7.85918        -0.017100     -0.001801      0.004621
     -5.28238      6.94785      3.82543         0.002717     -0.000472      0.000245
    -11.49909     13.85142      3.82085        -0.001352     -0.002237      0.000393
     -5.28527     13.85423      3.82615         0.001021      0.000957     -0.000613
    -11.49770     10.31012      3.82059        -0.038633      0.039869      0.019949
     -5.28389     10.31293      3.82589         0.002579      0.000930      0.000172
    -11.50059     17.21650      3.82130        -0.001437     -0.000129     -0.000215
     -4.82901     10.31433     -7.85415         0.001500     -0.001628     -0.000796
     -7.60729     10.39920      7.84569         0.000084      0.002140      0.002462
     -0.93571      3.49703     -3.82976         0.000824      0.000172      0.001453
     -7.15241     10.40061     -3.83434         0.000825      0.000818      0.001797
     -0.93860     10.40342     -3.82904         0.001269      0.000420      0.000374
     -7.72103     15.53584     -1.02292        -0.003726      0.001656      0.000146
     -1.50143      1.72588     -1.01905        -0.003281     -0.000863      0.000539
     -7.71814      8.62945     -1.02363        -0.003759     -0.002683      0.004133
     -1.50432      8.63226     -1.01834        -0.002153      0.000984      0.001641
    -10.93198     12.08127      1.00988         0.002250      0.002806     -0.007151
     -4.71816     12.08408      1.01518         0.003440     -0.000967     -0.003309
    -10.93487     18.98766      1.01060         0.004416      0.000995     -0.005668
     -4.71527      5.17770      1.01447         0.001406      0.001352     -0.003685
    -12.26944     12.07948      8.80819        -0.001930      0.000219      0.001801
     -5.59785      5.17731     -2.86726        -0.004141     -0.000266      0.001773
    -11.81456     12.08088     -2.87184        -0.002061      0.000139      0.001021
     -5.60074     12.08370     -2.86654        -0.003427      0.000321      0.001194
     -9.95994      8.63811      2.85128         0.229081     -0.081973     -0.000884
     -3.72864      8.63121      2.85659        -0.001000     -0.000241     -0.000503
     -9.94535     15.53479      2.85201         0.004166      0.001179     -0.001482
     -3.27376      8.63262     -8.82344        -0.000727     -0.000075     -0.000313
     -6.83556      8.62984      2.85809        -0.035149     -0.005320     -0.001226
     -0.62174      8.63265      2.86339         0.001006      0.000526     -0.001690
     -6.83845     15.53623      2.85880         0.001566      0.000512     -0.001277
     -0.16686      8.63406     -8.81665        -0.036665     -0.005490     -0.001219
     -9.16254     12.08092      8.81499         0.000064     -0.000848      0.001918
     -2.49095      5.17875     -2.86046        -0.003367      0.000077      0.000244
     -8.70766     12.08232     -2.86505        -0.000662      0.000791      0.000458
     -2.49384     12.08514     -2.85975        -0.002881     -0.000002      0.000511
    -10.60558     15.53490     -4.83237         0.000199     -0.000209      0.002096
     -4.84376      8.62992      6.85225        -0.002288      0.000227     -0.001581
    -11.06046     15.53350      6.84767        -0.002049     -0.000759      0.000574
     -4.38887      8.63133     -4.82778        -0.001319     -0.000140     -0.000074
     -8.04743     12.08221      4.81933         0.002725     -0.002204      0.003080
     -1.37584      5.18004     -6.85612         0.000329     -0.000764      0.002364
     -7.59254     12.08361     -6.86070         0.001328      0.003878     -0.000366
     -1.83072      5.17863      4.82391        -0.000959      0.001748      0.003518
 -----------------------------------------------------------------------------------
    total drift:                               -0.001170     -0.000560     -0.007066
```

## Frequencies at the wave vectors that the supercell holds, in THz

(0.500, 0.000, 0.000): 0.97 1.16 1.38 1.45 1.68 1.83 1.87 1.87 1.99 2.06 2.07 2.11 2.26 2.34 2.35 2.45 2.53 2.54 2.56 2.59 2.95 2.96 3.15 3.27 3.92 3.99 4.11 4.15 4.62 4.68 4.85 4.88 4.96 4.97 5.06 5.06 5.68 5.68 5.76 5.77 5.83 5.91 6.03 6.10 7.38 7.40 7.59 7.65 7.84 7.86 7.99 8.00 8.05 8.05 8.35 8.40 9.10 9.17 9.62 9.64

(0.250, 0.500, 0.500): 1.15 1.15 1.45 1.45 1.71 1.71 1.97 1.97 2.10 2.10 2.17 2.17 2.30 2.30 2.42 2.42 2.65 2.65 3.06 3.06 3.23 3.23 3.44 3.44 3.52 3.52 4.52 4.52 4.64 4.64 4.77 4.77 4.92 4.92 5.23 5.23 5.36 5.36 5.47 5.47 6.31 6.31 6.52 6.52 6.91 6.91 7.45 7.45 7.65 7.65 7.74 7.74 8.29 8.29 8.45 8.45 8.95 8.95 9.73 9.73

Further known sources of error: the phonons' missing dipole–dipole term.
